# A search for the full decomposition for S1: Cr2Se2O7

Its self-consistent runs, the preliminary ones and those for corrections included. Energies and band edges depend on the cutoff and k-points, and different programs and functionals share no zero
| Program | Functional | Cutoff (eV) | Cell | Å³/atom | k-points | Energy (eV) | Pressure (GPa) | Largest force (eV/Å) |
| --- | --- | --- | --- | --- | --- | --- | --- | --- |
| VASP | r2scan+rvv10 (spin) | 500 | Cr4O6 | 9.773 | 13 | −125.14555 |  | 0.0436 |
| VASP | r2scan+rvv10 (spin) | 600 | Cr4O6 | 9.686 | 10 | −125.20748 | 0.102 | 0.0005 |
| VASP | r2scan+rvv10 | 500 | Cr4O6 | 9.686 | 13 | −117.00098 |  | 1.2994 |
| VASP | r2scan+rvv10 (spin) | 500 | Cr4O6 | 9.686 | 13 | −125.14691 |  | 0.0029 |
| VASP | r2scan+rvv10 (spin) | 500 | Cr4O6 | 9.686 | 13 | −125.13954 |  | 0.4577 |
| VASP | r2scan+rvv10 (spin) | 500 | Cr4O6 | 9.686 | 13 | −125.25606 |  | 0.2017 |
| VASP | r2scan+rvv10 (spin) | 500 | Cr4O6 | 9.686 | 13 | −125.39213 |  | 0.3998 |
| VASP | r2scan+rvv10 (spin) | 500 | Cr8O12 | 9.686 | 16 | −250.62409 |  | 0.5019 |
| VASP | r2scan+rvv10 (spin) | 600 | Cr4O6 | 9.569 | 10 | −125.51719 | 0.011 | 0.0075 |
| VASP | r2scan+rvv10 (spin) | 600 | Cr8O12 | 9.587 | 8 | −250.88161 | 0.012 | 0.0080 |
| VASP | r2scan+rvv10 (spin) | 500 | Cr4Se6O18 | 14.634 | 6 | −293.92446 |  | 0.1885 |
| VASP | r2scan+rvv10 (spin) | 600 | Cr4Se6O18 | 13.552 | 4 | −294.27061 | 0.061 | 0.0071 |
| VASP | r2scan+rvv10 | 500 | Cr4Se6O18 | 13.552 | 6 | −284.11937 |  | 0.8882 |
| VASP | r2scan+rvv10 (spin) | 500 | Cr4Se6O18 | 13.552 | 6 | −294.22178 |  | 0.0222 |
| VASP | r2scan+rvv10 (spin) | 500 | Cr4Se6O18 | 13.552 | 6 | −294.27627 |  | 0.1944 |
| VASP | r2scan+rvv10 (spin) | 500 | Cr4Se6O18 | 13.552 | 6 | −294.22489 |  | 0.0254 |
| VASP | r2scan+rvv10 (spin) | 500 | Cr4Se6O18 | 13.552 | 6 | −294.30361 |  | 0.1927 |
| VASP | r2scan+rvv10 (spin) | 600 | Cr4Se6O18 | 13.552 | 12 | −294.35351 | −0.113 | 0.1761 |
| VASP | r2scan+rvv10 (spin) | 500 | Cr3Se4 | 20.056 | 15 | −111.80378 |  | 0.0661 |
| VASP | r2scan+rvv10 (spin) | 600 | Cr3Se4 | 19.742 | 22 | −111.87894 | −0.041 | 0.0047 |
| VASP | r2scan+rvv10 (spin) | 500 | Cr3Se4 | 19.742 | 58 | −111.50563 |  | 0.4998 |
| VASP | r2scan+rvv10 (spin) | 500 | Cr3Se4 | 19.742 | 58 | −111.81961 |  | 0.0513 |
| VASP | r2scan+rvv10 (spin) | 500 | Cr3Se4 | 19.742 | 58 | −111.64383 |  | 0.4896 |
| VASP | r2scan+rvv10 (spin) | 500 | Cr6Se8 | 19.742 | 36 | −223.50965 |  | 0.1305 |
| VASP | r2scan+rvv10 (spin) | 500 | Cr3Se4 | 19.742 | 72 | −111.82545 |  | 0.0587 |
| VASP | r2scan+rvv10 (spin) | 500 | Cr6Se8 | 19.742 | 36 | −223.25747 |  | 0.1933 |
| VASP | r2scan+rvv10 (spin) | 500 | Cr3Se4 | 19.742 | 72 | −111.82138 |  | 0.0487 |
| VASP | r2scan+rvv10 (spin) | 500 | Cr6Se8 | 19.742 | 62 | −223.08652 |  | 0.2191 |
| VASP | r2scan+rvv10 (spin) | 500 | Cr3Se4 | 19.742 | 69 | −111.82106 |  | 0.0419 |
| VASP | r2scan+rvv10 (spin) | 500 | Cr6Se8 | 19.742 | 33 | −223.12071 |  | 0.1630 |
| VASP | r2scan+rvv10 (spin) | 500 | Cr6Se8 | 19.742 | 50 | −223.25825 |  | 0.2784 |
| VASP | r2scan+rvv10 (spin) | 500 | Cr3Se4 | 19.742 | 60 | −111.82141 |  | 0.0622 |
| VASP | r2scan+rvv10 (spin) | 600 | Cr3Se4 | 19.742 | 112 | −111.87391 | 0.093 | 0.0544 |
